# Inelastic neutron scattering: NaB4SbF16, polymorph S2

The nominal charges in NaB4SbF16 are Na +1, B +3, Sb +3 and F -1.

Inelastic neutron scattering of polymorph S2: peaks of a powder's coherent one-phonon spectrum at 20 K, from the learned potential's phonons, averaged over Q from 2 to 10 1/Å
Polymorph S2's values are those of ordering S2 (P1, 44 atoms) alone. It stands for 100% of the weight at 300 K, which is its own and that of any other orderings that weren't calculated and are assigned to it. It is periodic, so disorder among the sites isn't included.
A peak is a bin, 1.29 meV wide, that stands over three combined standard errors above the dip between it and any higher one. The search starts after the first bin that lies wholly above 0.1 THz, and at most the ten highest are listed.
| Energy (meV) | THz | S (fm² per meV and atom) | Standard error of S over ten batches of directions |
| --- | --- | --- | --- |
| 4.5 | 1.09 | 0.3105 | ±0.0068 |
| 17.5 | 4.22 | 0.1023 | ±0.0013 |
| 27.8 | 6.72 | 0.0471 | ±0.0007 |
| 34.3 | 8.29 | 0.0346 | ±0.0009 |
| 36.9 | 8.91 | 0.0218 | ±0.0002 |
| 45.9 | 11.10 | 0.0371 | ±0.0004 |
| 58.9 | 14.23 | 0.0208 | ±0.0003 |
| 64.0 | 15.48 | 0.0350 | ±0.0004 |
| 69.2 | 16.73 | 0.0211 | ±0.0003 |
| 71.8 | 17.36 | 0.0160 | ±0.0005 |

Limits and warnings
The bars cover the sampling alone. Incoherent scattering, absorption, scattering by several phonons and the modes' widths are left out, as is which Q and E an instrument can reach.
With the force constants interpolated between the supercell's own wave vectors, S2 has imaginary modes down to 0.14i THz, which are left out of any sum that meets them. At q = (1/2, 0, 1/2) in the conventional cell's reciprocal axes, interpolation gives 0.14i THz, and a supercell that holds that wave vector gives 0.21 THz. So that mode is an artefact of the interpolation.
In S2 56% of the rms force at 300 K isn't harmonic, so its values at that temperature and above are rough.
For Na in S2 41% of the rms force isn't harmonic at 100 K, so that element's motion is rough from there.
No separate long-range electric term is added to the phonons, so the splitting of longitudinal from transverse optical modes is missing at Γ and rough near it.
Neutrons are strongly absorbed by natural B, and that absorption is left out.

Wall time and hardware
The phonons, the pair distributions and the neutron spectra together, in the learned potential, for S2 (44 atoms in the cell): 86 s on one H100 and 20 CPU cores, both shared with up to five other calculations.
